# Phonons of S4 in DFT: Sr5Ge2Cl2

Calculated with VASP (r²SCAN+rVV10) and phonopy.

## The displacements

| Run | Atom | Displacement (Å) | Energy above the undisplaced cell (meV) | Restoring force over displacement (eV/Å²) | Electronic steps |
| --- | --- | --- | --- | --- | --- |
| 1 | Cl 1 | 0.0013 0.0000 −0.0200 | 0.41 | 1.340 | 11 |
| 2 | Cl 1 | 0.0000 −0.0200 0.0000 | 0.53 | 2.421 | 10 |
| 3 | Cl 1 | −0.0200 0.0000 0.0000 | 0.80 | 3.320 | 12 |
| 4 | Cl 3 | 0.0013 0.0000 −0.0200 | 0.28 | 0.868 | 10 |
| 5 | Cl 3 | 0.0000 −0.0200 0.0000 | 0.36 | 2.792 | 9 |
| 6 | Cl 3 | −0.0200 0.0000 0.0000 | 0.64 | 3.446 | 10 |
| 7 | Ge 9 | 0.0013 0.0000 −0.0200 | 0.29 | 3.065 | 9 |
| 8 | Ge 9 | 0.0000 −0.0200 0.0000 | 1.35 | 4.907 | 10 |
| 9 | Ge 9 | −0.0200 0.0000 0.0000 | 1.55 | 4.795 | 10 |
| 10 | Ge 10 | 0.0013 0.0000 −0.0200 | 0.88 | 2.803 | 13 |
| 11 | Ge 10 | 0.0000 −0.0200 0.0000 | 0.52 | 5.246 | 9 |
| 12 | Ge 10 | −0.0200 0.0000 0.0000 | −0.16 | 5.599 | 9 |
| 13 | Sr 17 | 0.0013 0.0000 −0.0200 | 0.91 | 4.840 | 10 |
| 14 | Sr 17 | 0.0000 −0.0200 0.0000 | 0.69 | 3.361 | 10 |
| 15 | Sr 17 | −0.0200 0.0000 0.0000 | 0.91 | 3.687 | 10 |
| 16 | Sr 19 | 0.0013 0.0000 −0.0200 | 0.20 | 1.630 | 10 |
| 17 | Sr 19 | 0.0000 −0.0200 0.0000 | 0.52 | 3.027 | 10 |
| 18 | Sr 19 | −0.0200 0.0000 0.0000 | 1.10 | 5.238 | 11 |
| 19 | Sr 20 | 0.0013 0.0000 −0.0200 | 0.92 | 4.691 | 9 |
| 20 | Sr 20 | 0.0000 −0.0200 0.0000 | 0.54 | 3.254 | 11 |
| 21 | Sr 20 | −0.0200 0.0000 0.0000 | 0.67 | 4.113 | 10 |
| 22 | Sr 22 | 0.0013 0.0000 −0.0200 | 0.45 | 2.307 | 9 |
| 23 | Sr 22 | 0.0000 −0.0200 0.0000 | 1.04 | 4.379 | 9 |
| 24 | Sr 22 | −0.0200 0.0000 0.0000 | 0.83 | 4.183 | 9 |
| 25 | Sr 23 | 0.0013 0.0000 −0.0200 | 0.35 | 2.376 | 11 |
| 26 | Sr 23 | 0.0000 −0.0200 0.0000 | 1.24 | 4.952 | 12 |
| 27 | Sr 23 | −0.0200 0.0000 0.0000 | 0.98 | 4.265 | 9 |
| 28 | Cl 1 | −0.0013 0.0000 0.0200 | 0.16 | 1.278 | 10 |
| 29 | Cl 1 | 0.0000 0.0200 0.0000 | 0.49 | 2.389 | 11 |
| 30 | Cl 1 | 0.0200 0.0000 −0.0000 | 0.59 | 3.342 | 9 |
| 31 | Cl 3 | −0.0013 0.0000 0.0200 | 0.12 | 0.880 | 9 |
| 32 | Cl 3 | 0.0000 0.0200 0.0000 | 0.81 | 2.833 | 11 |
| 33 | Cl 3 | 0.0200 0.0000 −0.0000 | 0.80 | 3.498 | 12 |
| 34 | Ge 9 | −0.0013 0.0000 0.0200 | 0.89 | 3.108 | 11 |
| 35 | Ge 9 | 0.0000 0.0200 0.0000 | 0.50 | 4.258 | 11 |
| 36 | Ge 9 | 0.0200 0.0000 −0.0000 | 0.13 | 3.477 | 10 |
| 37 | Ge 10 | −0.0013 0.0000 0.0200 | 0.21 | 2.902 | 11 |
| 38 | Ge 10 | 0.0000 0.0200 0.0000 | 1.71 | 5.404 | 9 |
| 39 | Ge 10 | 0.0200 0.0000 −0.0000 | 2.35 | 4.789 | 9 |
| 40 | Sr 17 | −0.0013 0.0000 0.0200 | 1.07 | 4.839 | 10 |
| 41 | Sr 17 | 0.0000 0.0200 0.0000 | 0.71 | 3.396 | 11 |
| 42 | Sr 17 | 0.0200 0.0000 −0.0000 | 0.62 | 3.728 | 12 |
| 43 | Sr 19 | −0.0013 0.0000 0.0200 | 0.51 | 1.692 | 10 |
| 44 | Sr 19 | 0.0000 0.0200 0.0000 | 0.73 | 2.992 | 9 |
| 45 | Sr 19 | 0.0200 0.0000 −0.0000 | 1.04 | 5.226 | 12 |
| 46 | Sr 20 | −0.0013 0.0000 0.0200 | 1.00 | 4.694 | 11 |
| 47 | Sr 20 | 0.0000 0.0200 0.0000 | 0.82 | 3.278 | 11 |
| 48 | Sr 20 | 0.0200 0.0000 −0.0000 | 1.01 | 4.067 | 10 |
| 49 | Sr 22 | −0.0013 0.0000 0.0200 | 0.54 | 2.380 | 12 |
| 50 | Sr 22 | 0.0000 0.0200 0.0000 | 0.75 | 4.349 | 11 |
| 51 | Sr 22 | 0.0200 0.0000 −0.0000 | 0.88 | 4.099 | 11 |
| 52 | Sr 23 | −0.0013 0.0000 0.0200 | 0.63 | 2.301 | 10 |
| 53 | Sr 23 | 0.0000 0.0200 0.0000 | 0.78 | 4.916 | 9 |
| 54 | Sr 23 | 0.0200 0.0000 −0.0000 | 0.78 | 4.319 | 10 |

## The run that the report quotes

```
DAV:   3    -0.594609580289E+03    0.61320E-02   -0.69825E-01  2360   0.268E+00    0.469E+00
DAV:   4    -0.594590537231E+03    0.19043E-01   -0.15657E-01  2608   0.193E+00    0.317E+00
DAV:   5    -0.594592745507E+03   -0.22083E-02   -0.21207E-02  2896   0.374E-01    0.368E-01
DAV:   6    -0.594592576943E+03    0.16856E-03   -0.10583E-03  2664   0.189E-01    0.193E-01
DAV:   7    -0.594592487835E+03    0.89108E-04   -0.17251E-04  2552   0.632E-02    0.141E-01
DAV:   8    -0.594592469129E+03    0.18706E-04   -0.18799E-05  2232   0.179E-02    0.244E-02
DAV:   9    -0.594592469722E+03   -0.59301E-06   -0.23118E-06  1336   0.766E-03
   1 F= -.59459247E+03 E0= -.59459247E+03  d E =-.742079E-14
```

```
  FREE ENERGIE OF THE ION-ELECTRON SYSTEM (eV)
  ---------------------------------------------------
  free  energy   TOTEN  =      -594.59246972 eV

  energy  without entropy=     -594.59246972  energy(sigma->0) =     -594.59246972
 POSITION                                       TOTAL-FORCE (eV/Angst)
 -----------------------------------------------------------------------------------
    -11.70686     -5.96744     -2.63422         0.003053     -0.001210      0.008084
    -11.46195     -7.45570     -6.40382         0.003255     -0.002008      0.003451
    -13.19668     -2.86373     -1.61827        -0.005614     -0.004884      0.003197
    -12.95177     -1.61065     -5.38787        -0.003361      0.012788      0.003066
     -3.02835     -6.08503     -5.90241         0.000936      0.011280     -0.004184
     -3.27326     -7.33811     -2.13281        -0.001573     -0.009645     -0.004318
     -4.51817     -2.98132     -4.88646        -0.007983     -0.001129     -0.006524
     -4.76308     -1.49306     -1.11686        -0.009881      0.000623     -0.006254
     -9.34829     -0.50105     -2.08321         0.023218      0.019956     -0.011950
    -15.53915     -8.42524     -1.65594         0.045998     -0.033503      0.020896
    -15.27424     -4.99790     -5.42557        -0.061033      0.030049      0.012980
     -9.10339     -3.97333     -5.85282         0.029299     -0.018871     -0.012594
     -0.70588     -0.52352     -5.86471         0.065456      0.027199     -0.010880
     -6.87674     -8.44771     -5.43746        -0.033581     -0.018887      0.012546
     -7.12164     -4.97543     -1.66786        -0.033345      0.018840      0.012354
     -0.95079     -3.95086     -2.09511         0.068178     -0.030988     -0.014010
    -15.49162     -1.96994     -3.64481         0.000306      0.000105     -0.004166
    -15.24671     -2.50444     -7.41442         0.000666     -0.000150     -0.003500
    -12.42064     -8.85324     -1.67060        -0.029029     -0.001311     -0.009404
     -8.96583     -6.46585     -3.83259        -0.008433     -0.006501     -0.002763
     -9.21074     -6.95729     -0.06299        -0.008388      0.007791     -0.002055
    -10.01598     -0.99203     -5.29030        -0.001867      0.007059     -0.002630
    -14.68849     -5.46275     -2.20942        -0.004955      0.004112     -0.006030
    -12.17574     -4.56990     -5.44021        -0.000924      0.005988     -0.007622
    -14.44358     -7.96039     -5.97903        -0.003220     -0.011069     -0.007091
    -10.26088     -3.48235     -1.52070        -0.001116     -0.008174     -0.002293
     -7.01429     -1.99147     -7.45769         0.010377     -0.007294      0.002966
     -7.25920     -2.48291     -3.68808         0.010207      0.006454      0.002144
     -3.80439     -0.09552     -5.85008         0.002283      0.005438      0.007444
     -0.97832     -6.44432     -0.10626        -0.016967      0.002704      0.005879
     -0.73341     -6.97882     -3.87586        -0.018682      0.002886     -0.001220
     -1.78145     -0.98837     -1.54165        -0.017229      0.009246      0.004922
     -5.96415     -5.46641     -5.99998         0.003533      0.007670      0.002606
     -4.04929     -4.37886     -2.08047         0.001751     -0.006184      0.007407
     -6.20905     -7.95673     -2.23037         0.004802     -0.007095      0.002514
     -1.53654     -3.48601     -5.31125        -0.006136     -0.011285      0.007035
 -----------------------------------------------------------------------------------
    total drift:                                0.017030     -0.000007      0.003521
```

## Frequencies at the wave vectors that the supercell holds, in THz

Further known sources of error: the phonons' missing dipole–dipole term.
